# More states and competing phases in DFT: ErAs3O9

DFT here is VASP in r²SCAN+rVV10.

As2O5, as DFT relaxed it:
P212121; a 4.629, b 8.478, c 8.659, α 90.0, β 90.0, γ 90.0
As 4a 0.884 0.033 0.716
As 4a 0.878 0.652 0.098
O 4a 0.053 0.504 0.976
O 4a 0.207 0.725 0.752
O 4a 0.899 0.316 0.456
O 4a 0.134 0.607 0.257
O 4a 0.673 0.478 0.167
As has 4 or 6 O at 1.68–1.85 Å.

The relaxation of As2O5 on the coarser k-mesh, printed by the script:
step   energy/eV  volume/Å³  force/(eV/Å)  pressure/GPa  cycles
   1  -264.61641    344.023         0.074        -1.023       8
   2  -264.63668    339.841        0.0321        -0.041      11

VASP's OSZICAR for As2O5, on the final 5×3×3 k-mesh:
       N       E                     dE             d eps       ncg     rms          rms(c)
DAV:   1    -0.264621966836E+03   -0.26462E+03   -0.52198E+00  4560   0.159E+01    0.226E+00
DAV:   2    -0.264643132296E+03   -0.21165E-01   -0.49062E-01  4830   0.327E+00    0.118E+00
DAV:   3    -0.264640708744E+03    0.24236E-02   -0.40404E-02  6300   0.120E+00    0.365E-01
DAV:   4    -0.264640506059E+03    0.20269E-03   -0.45994E-03  5550   0.563E-01    0.117E-01
DAV:   5    -0.264640557587E+03   -0.51528E-04   -0.94110E-04  5280   0.171E-01    0.260E-02
DAV:   6    -0.264640576836E+03   -0.19249E-04   -0.45469E-05  4545   0.369E-02    0.113E-02
DAV:   7    -0.264640576012E+03    0.82385E-06   -0.63706E-06  2985   0.185E-02
   1 F= -.26464058E+03 E0= -.26464058E+03  d E =-.101233E-42

AsO2, as DFT relaxed it:
Pnma; a 8.443, b 5.246, c 7.250, α 90.0, β 90.0, γ 90.0
As 4c 0.767 0.250 0.696
As 4c 0.572 0.250 0.327
O 4c 0.406 0.250 0.444
O 4c 0.750 0.250 0.444
O 8d 0.084 0.996 0.321
As has 3 or 4 O at 1.63–1.83 Å.

The relaxation of AsO2 on the coarser k-mesh, printed by the script:
step   energy/eV  volume/Å³  force/(eV/Å)  pressure/GPa  cycles
   1  -236.99756    337.353        0.1607        -0.885       8
   2  -237.05058    330.641        0.1613        -0.563      10
   3  -237.07892    322.234        0.1058          0.18      11
   4  -237.08024    319.019         0.102         0.133      10
   5  -237.08619    321.101         0.013         0.039      10

VASP's OSZICAR for AsO2, on the final 5×3×3 k-mesh:
       N       E                     dE             d eps       ncg     rms          rms(c)
DAV:   1    -0.237083646745E+03   -0.23708E+03   -0.46012E+00  4275   0.147E+01    0.195E+00
DAV:   2    -0.237095005721E+03   -0.11359E-01   -0.49440E-01  4110   0.370E+00    0.103E+00
DAV:   3    -0.237092975705E+03    0.20300E-02   -0.40992E-02  5265   0.114E+00    0.425E-01
DAV:   4    -0.237092684844E+03    0.29086E-03   -0.36415E-03  5430   0.457E-01    0.942E-02
DAV:   5    -0.237092774182E+03   -0.89339E-04   -0.72589E-04  4215   0.162E-01    0.317E-02
DAV:   6    -0.237092791612E+03   -0.17430E-04   -0.51067E-05  4770   0.432E-02    0.998E-03
DAV:   7    -0.237092791839E+03   -0.22707E-06   -0.82095E-06  2460   0.216E-02
   1 F= -.23709279E+03 E0= -.23709279E+03  d E =-.602132E-11

As2O3, as DFT relaxed it:
Fd-3m (origin choice 1); a 10.919, b 10.919, c 10.919, α 90.0, β 90.0, γ 90.0
As 32e 0.105 0.895 0.105
O 48f 0.677 0.000 0.500
As has 3 O at 1.80 Å.

The relaxation of As2O3 on the coarser k-mesh, printed by the script:
step   energy/eV  volume/Å³  force/(eV/Å)  pressure/GPa  cycles
   1  -208.74249    409.383        0.1335        -1.009       8
   2  -208.80968     401.25        0.1404        -0.938      11
   3  -208.97075    381.268        0.1336        -0.706      13
   4  -209.10892    361.961        0.1315        -0.374      11
   5  -209.20866    343.317        0.1564         0.128      10
   6  -209.25335    325.324         0.165         0.584      10
   7  -209.25692    324.227        0.0404          0.16      11
   8  -209.25746    325.466        0.0095        -0.079      13

VASP's OSZICAR for As2O3, on the final 4×4×4 k-mesh:
       N       E                     dE             d eps       ncg     rms          rms(c)
DAV:   1    -0.209244898301E+03   -0.20924E+03   -0.47182E+00  2208   0.153E+01    0.163E+00
DAV:   2    -0.209262766686E+03   -0.17868E-01   -0.41367E-01  2360   0.382E+00    0.973E-01
DAV:   3    -0.209258732179E+03    0.40345E-02   -0.64587E-02  3104   0.157E+00    0.411E-01
DAV:   4    -0.209257247087E+03    0.14851E-02   -0.47700E-03  2896   0.561E-01    0.198E-01
DAV:   5    -0.209257166486E+03    0.80601E-04   -0.15412E-03  3320   0.254E-01    0.350E-02
DAV:   6    -0.209257166153E+03    0.33273E-06   -0.17478E-04  2456   0.118E-01    0.175E-02
DAV:   7    -0.209257175878E+03   -0.97248E-05   -0.37899E-05  2064   0.279E-02    0.535E-03
DAV:   8    -0.209257175533E+03    0.34503E-06   -0.46645E-06  1304   0.178E-02
   1 F= -.20925718E+03 E0= -.20925718E+03  d E =-.188675E-21
